# Excerpts of the magnetic runs: Mn2Zn3Cu2Ni2Cl18 (part 1 of 3)

The nominal charges in Mn2Zn3Cu2Ni2Cl18 are Mn +2, Zn +2, Cu +2, Ni +2 and Cl -1.

Starting structure, polymorph F1 (a further ordering), as r²SCAN+rVV10 relaxed it
atoms  volume (Å³ an atom)
54     20.874

Our DFT code, linear response in r²SCAN+U, polymorph F1, in a first state, with U in = Cu 4.0 eV, Mn 4.0 eV, Ni 4.0 eV, cell repeated 1×1×1
Crystal: 54 atoms, lattice volume = 1127.199 Å³
Mn (atom 36 and its equivalents): n₀ = 5.2111, χ₀ = -0.0474 eV⁻¹, χ = -0.0421 eV⁻¹, U = 2.679 eV
Mn (atom 37 and its equivalents): n₀ = 5.2117, χ₀ = -0.0475 eV⁻¹, χ = -0.0421 eV⁻¹, U = 2.689 eV
Mn (atom 38 and its equivalents): n₀ = 5.2104, χ₀ = -0.0474 eV⁻¹, χ = -0.0420 eV⁻¹, U = 2.693 eV
Mn (atom 39 and its equivalents): n₀ = 5.2106, χ₀ = -0.0473 eV⁻¹, χ = -0.0420 eV⁻¹, U = 2.683 eV
Ni (atom 40 and its equivalents): n₀ = 8.2899, χ₀ = -0.0925 eV⁻¹, χ = -0.0664 eV⁻¹, U = 4.252 eV
Ni (atom 41 and its equivalents): n₀ = 8.2910, χ₀ = -0.0927 eV⁻¹, χ = -0.0665 eV⁻¹, U = 4.252 eV
Ni (atom 42 and its equivalents): n₀ = 8.2864, χ₀ = -0.0913 eV⁻¹, χ = -0.0659 eV⁻¹, U = 4.212 eV
Ni (atom 43 and its equivalents): n₀ = 8.2867, χ₀ = -0.0911 eV⁻¹, χ = -0.0658 eV⁻¹, U = 4.215 eV
Cu (atom 44 and its equivalents): n₀ = 9.4043, χ₀ = -0.1201 eV⁻¹, χ = -0.0873 eV⁻¹, U = 3.133 eV
Cu (atom 45 and its equivalents): n₀ = 9.4085, χ₀ = -0.1181 eV⁻¹, χ = -0.0862 eV⁻¹, U = 3.123 eV
Cu (atom 46 and its equivalents): n₀ = 9.4098, χ₀ = -0.1184 eV⁻¹, χ = -0.0863 eV⁻¹, U = 3.147 eV
Cu (atom 47 and its equivalents): n₀ = 9.4149, χ₀ = -0.1165 eV⁻¹, χ = -0.0851 eV⁻¹, U = 3.167 eV

Our DFT code, linear response in r²SCAN+U, polymorph F1, in the lowest state of the search below, with U in = Cu 3.14 eV, Mn 2.69 eV, Ni 4.23 eV, cell repeated 1×1×1
Crystal: 54 atoms, lattice volume = 1127.199 Å³
Mn (atom 36 and its equivalents): n₀ = 5.2364, χ₀ = -0.0557 eV⁻¹, χ = -0.0481 eV⁻¹, U = 2.838 eV
Mn (atom 37 and its equivalents): n₀ = 5.2369, χ₀ = -0.0557 eV⁻¹, χ = -0.0481 eV⁻¹, U = 2.846 eV
Mn (atom 38 and its equivalents): n₀ = 5.2355, χ₀ = -0.0556 eV⁻¹, χ = -0.0480 eV⁻¹, U = 2.852 eV
Mn (atom 39 and its equivalents): n₀ = 5.2357, χ₀ = -0.0555 eV⁻¹, χ = -0.0480 eV⁻¹, U = 2.841 eV
Ni (atom 40 and its equivalents): n₀ = 8.2837, χ₀ = -0.0899 eV⁻¹, χ = -0.0651 eV⁻¹, U = 4.241 eV
Ni (atom 41 and its equivalents): n₀ = 8.2848, χ₀ = -0.0901 eV⁻¹, χ = -0.0652 eV⁻¹, U = 4.240 eV
Ni (atom 42 and its equivalents): n₀ = 8.2801, χ₀ = -0.0887 eV⁻¹, χ = -0.0646 eV⁻¹, U = 4.200 eV
Ni (atom 43 and its equivalents): n₀ = 8.2804, χ₀ = -0.0885 eV⁻¹, χ = -0.0645 eV⁻¹, U = 4.203 eV
Cu (atom 44 and its equivalents): n₀ = 9.4088, χ₀ = -0.1210 eV⁻¹, χ = -0.0878 eV⁻¹, U = 3.119 eV
Cu (atom 45 and its equivalents): n₀ = 9.4126, χ₀ = -0.1189 eV⁻¹, χ = -0.0868 eV⁻¹, U = 3.107 eV
Cu (atom 46 and its equivalents): n₀ = 9.4137, χ₀ = -0.1193 eV⁻¹, χ = -0.0869 eV⁻¹, U = 3.130 eV
Cu (atom 47 and its equivalents): n₀ = 9.4183, χ₀ = -0.1173 eV⁻¹, χ = -0.0857 eV⁻¹, U = 3.149 eV

U by element, polymorph F1. The U used comes from the state before the last search, as the mean over that element's sites, and the last column is how far it moves when recalculated in that search's lowest state
element  U used (eV)  from             change (eV)
Cu       3.14         linear response  -0.01
Mn       2.69         linear response  0.15
Ni       4.23         linear response  -0.01

Occupation-matrix control in r²SCAN+U, polymorph F1, Mn with 5 electrons: 5 of 5 starts converged (the shell has 1 high-spin filling), and the lowest 5 are listed
start                        above lowest (eV an ion)  gap (eV)  moments (μB)
↑ z2 xz yz x2-y2 xy, ↓ none  0.0000                    1.19      Cl |m| 0.00 to 0.19 Mn |m| 4.47 to 4.49 Ni |m| 1.71 to 1.72 Cu |m| 0.59 to 0.60
↑ z2 xz yz xy, ↓ xz          2.2694                    0.34      Cl |m| 0.00 to 0.19 Mn |m| 2.74 to 2.80 Ni |m| 1.71 to 1.72 Cu |m| 0.59 to 0.60
↑ xz yz xy, ↓ xz xy          2.3152                    1.25      Cl |m| 0.00 to 0.19 Mn |m| 0.92 to 0.93 Ni |m| 1.71 to 1.72 Cu |m| 0.59 to 0.60
↑ xz yz xy, ↓ yz xy          2.3282                    1.23      Cl |m| 0.00 to 0.19 Mn |m| 0.93 to 0.93 Ni |m| 1.71 to 1.72 Cu |m| 0.59 to 0.60
↑ z2 xz yz xy, ↓ xy          2.3475                    0.20      Cl |m| 0.00 to 0.19 Mn |m| 2.80 to 2.80 Ni |m| 1.71 to 1.72 Cu |m| 0.59 to 0.60

Occupation-matrix control in r²SCAN+U, polymorph F1, Ni with 8 electrons: 12 of 12 starts converged (the shell has 10 high-spin fillings), and the lowest 10 are listed
start                               above lowest (eV an ion)  gap (eV)  moments (μB)
↑ z2 xz yz x2-y2 xy, ↓ xz yz xy     0.0000                    1.19      Cl |m| 0.00 to 0.19 Mn |m| 4.47 to 4.49 Ni |m| 1.71 to 1.72 Cu |m| 0.59 to 0.60
↑ z2 xz yz x2-y2 xy, ↓ z2 xz yz     0.0000                    1.19      Cl |m| 0.00 to 0.19 Mn |m| 4.47 to 4.49 Ni |m| 1.71 to 1.72 Cu |m| 0.59 to 0.61
↑ z2 xz yz x2-y2 xy, ↓ z2 yz x2-y2  0.0000                    1.19      Cl |m| 0.00 to 0.19 Mn |m| 4.47 to 4.49 Ni |m| 1.71 to 1.72 Cu |m| 0.59 to 0.61
↑ z2 xz yz x2-y2 xy, ↓ z2 xz x2-y2  0.0000                    1.19      Cl |m| 0.00 to 0.19 Mn |m| 4.47 to 4.49 Ni |m| 1.71 to 1.72 Cu |m| 0.59 to 0.61
↑ z2 xz yz x2-y2 xy, ↓ xz x2-y2 xy  0.7959                    1.18      Cl |m| 0.00 to 0.17 Mn |m| 4.47 to 4.49 Ni |m| 1.77 to 1.79 Cu |m| 0.59 to 0.60
↑ z2 xz yz x2-y2 xy, ↓ z2 xz xy     0.7960                    1.18      Cl |m| 0.00 to 0.17 Mn |m| 4.47 to 4.49 Ni |m| 1.77 to 1.79 Cu |m| 0.59 to 0.60
↑ z2 xz yz x2-y2 xy, ↓ yz x2-y2 xy  0.8006                    1.19      Cl |m| 0.00 to 0.17 Mn |m| 4.47 to 4.49 Ni |m| 1.77 to 1.79 Cu |m| 0.59 to 0.60
↑ z2 xz yz x2-y2 xy, ↓ z2 yz xy     0.8007                    1.19      Cl |m| 0.00 to 0.17 Mn |m| 4.47 to 4.49 Ni |m| 1.77 to 1.79 Cu |m| 0.59 to 0.60
↑ z2 xz yz x2-y2 xy, ↓ xz yz x2-y2  0.8430                    1.15      Cl |m| 0.01 to 0.19 Mn |m| 4.47 to 4.49 Ni |m| 1.79 to 1.79 Cu |m| 0.59 to 0.61
↑ xz yz x2-y2 xy, ↓ xz yz x2-y2 xy  0.8777                    1.21      Cl |m| 0.00 to 0.17 Mn |m| 4.47 to 4.49 Ni |m| 0.00 to 0.01 Cu |m| 0.59 to 0.61

Occupation-matrix control in r²SCAN+U, polymorph F1, Cu with 9 electrons: 5 of 5 starts converged, and the lowest 5 end within 1 meV an ion of each other
above lowest (eV an ion)  gap (eV)  moments (μB)
0.0000                    1.20      Cl |m| 0.00 to 0.19 Mn |m| 4.47 to 4.49 Ni |m| 1.71 to 1.72 Cu |m| 0.59 to 0.61

U-ramping in r²SCAN+U, polymorph F1
share of U  E (eV)         gap (eV)
0           -124547.33612  0.56
0.1         -124546.6772   0.636
0.2         -124546.03186  0.708
0.4         -124544.78029  0.847
0.6         -124543.57905  0.974
0.8         -124542.42666  1.087
1           -124541.3219   1.193

The routes to the ground state at that U, polymorph F1. Each is named for its start, which the run is free to leave. The fillings tried have the nominal charge's count of electrons, or one within an electron of it. Where none of them beat the state that the search began with, an element's lowest filling is that state's
route                          E (eV)         gap (eV)  moments (μB)
lowest of all                  -124541.33167  1.29      Cl |m| 0.00 to 0.19 Mn -4.47,+4.49,-4.49,+4.49 Ni +1.71,+1.71,+1.72,+1.72 Cu +0.60,+0.60,+0.60,+0.59
each element's lowest filling  -124541.3219   1.193     Cl |m| 0.00 to 0.19 Mn +4.47,+4.49,+4.49,+4.49 Ni +1.71,+1.71,+1.72,+1.72 Cu +0.61,+0.60,+0.60,+0.59
Our code's search              -124541.33167  1.29      Cl |m| 0.00 to 0.19 Mn -4.47,+4.49,-4.49,+4.49 Ni +1.71,+1.71,+1.72,+1.72 Cu +0.60,+0.60,+0.60,+0.59
U-ramping                      -124541.3219   1.193     Cl |m| 0.00 to 0.19 Mn +4.47,+4.49,+4.49,+4.49 Ni +1.71,+1.71,+1.72,+1.72 Cu +0.60,+0.60,+0.60,+0.59

Unlike fillings after relaxation of the cell and atoms in r²SCAN+U+D4, polymorph F1. The spin orders are calculated on filling 1
state      atoms  volume (Å³ an atom)  space group  E (eV)         gap (eV)  moments (μB)
filling 1  54     21.539               P1           -124546.72527  1.259     Cl |m| 0.00 to 0.19 Mn +4.49,+4.51,+4.51,+4.51 Ni +1.73,+1.72,+1.73,+1.73 Cu +0.61,+0.60,+0.60,+0.60
filling 2  54     21.507               P1           -124543.22006  1.341     Cl |m| 0.00 to 0.17 Mn +4.49,+4.51,+4.51,+4.51 Ni -0.00,-0.00,+0.01,+0.01 Cu +0.60,+0.60,+0.60,+0.60

The same in HSE06+D4, polymorph F1
state      E (eV)         gap (eV)  moments (μB)
filling 1  -124312.53322  2.394     Cl |m| 0.00 to 0.18 Mn +4.47,+4.50,+4.50,+4.50 Ni +1.69,+1.69,+1.69,+1.69 Cu +0.67,+0.67,+0.67,+0.66
filling 2  -124309.88006  2.495     Cl |m| 0.00 to 0.14 Mn +4.47,+4.50,+4.50,+4.50 Ni -0.00,-0.00,+0.00,+0.01 Cu +0.67,+0.67,+0.67,+0.67

The primitive cell to which the supercells and wavevectors below refer, and its spins, polymorph F1
a =   8.4591   0.0301   0.0291  (Å; length 8.459)
b =   1.6210   8.3924   0.0366  (Å; length 8.548)
c =   3.2368   3.4768  16.4185  (Å; length 17.092)
element  fractional position   moment (μB)
Mn       0.8366 0.4753 0.0855  +4.49
Mn       0.8420 0.8272 0.9139  +4.51
Mn       0.5088 0.1593 0.9147  +4.51
Mn       0.1778 0.4924 0.9142  +4.51
Ni       0.4970 0.1861 0.4213  +1.73
Ni       0.1641 0.5133 0.4145  +1.72
Ni       0.8363 0.5129 0.5791  +1.73
Ni       0.1661 0.1820 0.5806  +1.73
Cu       0.8304 0.8461 0.4182  +0.61
Cu       0.8350 0.1548 0.2543  +0.60
Cu       0.5021 0.4949 0.2525  +0.60
Cu       0.1711 0.8187 0.2487  +0.60

Collinear spin orders in r²SCAN+U, polymorph F1: the lowest 14 of 38, each against parallel spins in its own supercell (rows of the matrix on the primitive cell)
supercell    spins                     above parallel (meV a primitive cell)  gap (eV)
100/010/001  uuuudddddddd              -17.106                                1.29
101/011/002  duudddududddudduuududuuu  -12.189                                1.31
101/011/002  duddddududdduduuuududuuu  -10.176                                1.28
101/011/002  uuddddududdddduuuududuuu  -9.228                                 1.30
100/010/001  uuuudddddudd              -9.019                                 1.29
101/011/002  dududdududddududuududuuu  -8.701                                 1.33
101/011/002  duduuududuuuuuuddduduudu  -3.754                                 1.36
100/010/001  ududdddudddd              3.685                                  1.35
100/010/001  uuduuduuuudd              8.691                                  1.31
100/010/001  uuuuudddduud              10.385                                 1.29
100/010/001  uuddduuduudu              11.061                                 1.32
100/010/001  uuduuududuuu              12.881                                 1.34
100/010/001  uddduuddduuu              13.602                                 1.30
100/010/001  uududduudddu              15.514                                 1.34

The order that is called the lowest from here on, polymorph F1
uuuudddddddd in 100/010/001

Heisenberg fit, E = −Σ J s·s′ over pairs of unit spins within 7.0 Å, polymorph F1: 38 orders, rms energy 25.606 meV, rms miss of an order that is left out 8.287 meV
pair   distance (Å)  pairs a cell  J (meV)         error (meV)
Cu–Cu  3.36–3.54     2             3.490           0.757
Cu–Cu  3.63–3.69     3             -0.683          0.661
Cu–Cu  5.92–6.00     2             not determined
Cu–Cu  6.37–6.37     1             not determined
Cu–Cu  6.75–6.91     7             not determined
Cu–Mn  3.47–3.62     2             -0.052          0.657
Cu–Mn  5.88–6.06     2             not determined
Cu–Mn  6.18–6.29     4             not determined
Cu–Mn  6.81–6.92     6             not determined
Cu–Ni  3.36–3.45     3             4.328           0.539
Cu–Ni  3.58–3.65     4             1.387           0.489
Cu–Ni  5.83–6.03     6             not determined
Cu–Ni  6.09–6.25     3             not determined
Cu–Ni  6.36–6.49     2             not determined
Cu–Ni  6.75–6.91     11            not determined
Cu–Ni  6.96–6.96     1             not determined
Mn–Mn  3.59–3.69     5             0.293           0.396
Mn–Mn  5.77–5.77     1             not determined
Mn–Mn  6.25–6.29     2             not determined
Mn–Mn  6.74–6.85     8             not determined
Mn–Ni  6.07–6.20     3             not determined
Mn–Ni  6.83–6.89     5             not determined
Ni–Ni  3.50–3.57     5             1.597           0.396
Ni–Ni  5.75–5.75     1             not determined
Ni–Ni  6.15–6.17     2             not determined
Ni–Ni  6.73–6.91     6             not determined
Ni–Ni  6.97–6.97     1             not determined




Classical Monte Carlo on the fitted couplings, without anisotropy, polymorph F1. Those that aren't determined keep the damped fit's own values. The order parameter m is the root of the spins' share in their strongest wavevector, and the other columns are the largest cell's. χ is from the net moment's mean square with nothing subtracted, so in a cell with a net moment it grows with the cell
T (K)  m, 384 spins  m, 864 spins  m, 3072 spins  C (k_B a spin)  χ (μB/T a spin)  net moment / saturation  wavevector
2.97   0.719         0.724         0.707          1.11            147              0.349                    0.5 0.5 0
3.95   0.666         0.682         0.647          1.21            11.5             0.106                    0.5 0.5 0
5      0.623         0.642         0.652          0.80            1.45             0.041                    0.5 0.5 0
6.47   0.586         0.606         0.547          0.76            0.605            0.031                    0.5 0.5 0
8.59   0.565         0.522         0.419          0.81            0.292            0.024                    0.5 0.5 0.25
10.6   0.496         0.460         0.386          0.77            0.214            0.023                    0.5 0.5 0.25
14.1   0.417         0.318         0.200          0.91            0.146            0.022                    0.5 0.5 0.25
18.7   0.311         0.229         0.138          0.64            0.119            0.022                    0.5 0.5 0.25
23.1   0.296         0.213         0.123          0.57            0.0894           0.022                    0.5 0.375 0

Peaks in that Monte Carlo, polymorph F1
spins  peak of m's variance (K)  maximum of smoothed C (K)  its height (k_B a spin)
384    4.28                      3.19                       1.28
864    13.11                     3.43                       1.48
3072   9.86                      3.68                       1.56
peak of m's variance for 8 sets of couplings drawn from the fit's errors, each cooled through half as many temperatures, 384 spins (K): 6.71, 11.95, 6.38, 13.17, 9.06, 6.77, 10.3, 12.9
their standard deviation (K): 2.84
m at the lowest temperature (1.03 K), from the smallest cell to the largest: 0.750, 0.751, 0.755
the largest cell's strongest wavevector at the 34 temperatures below the peak: 0.5 0.5 0 at 31; 0.5 0.5 0.25 at 3
its highest m there: 0.755

The lowest order after its own relaxation in r²SCAN+U+D4, polymorph F1
state         atoms  volume (Å³ an atom)  space group  E (eV)        gap (eV)  moments (μB)
lowest order  54     21.537               P1           -124546.7443  1.287     Cl |m| 0.00 to 0.19 Mn +4.49,+4.51,+4.51,+4.51 Ni -1.73,-1.72,-1.73,-1.73 Cu -0.60,-0.60,-0.60,-0.59



Our DFT code, the lowest of the runs with spin–orbit coupling, polymorph F1. Fully relativistic potentials give this energy a zero of its own.
  R²SCAN+U gives a shell that isn't half full too little orbital moment, in an f shell by several times, so its orbital and total
  moments here are unreliable
Magnetization: |M| = 8.0100 μB,  M = (+6.4256, +3.8280, -2.8666) μB
E sigma→0 (E₀):  -124498.039678 eV
--- Hubbard shell moments (per corrected site; Tr N in electrons; μ in μ_B) ---
  shell 0 (Mn): Tr N=5.2249  μ_S=(+3.8061, +2.2674, -1.6981)  μ_L=(+0.0018, +0.0010, -0.0007)  μ=(+3.8080, +2.2684, -1.6988)
  shell 1 (Mn): Tr N=5.2276  μ_S=(+3.8065, +2.2677, -1.6983)  μ_L=(+0.0019, +0.0012, -0.0008)  μ=(+3.8085, +2.2689, -1.6991)
  shell 2 (Mn): Tr N=5.2263  μ_S=(+3.8071, +2.2680, -1.6985)  μ_L=(+0.0020, +0.0012, -0.0008)  μ=(+3.8091, +2.2693, -1.6994)
  shell 3 (Mn): Tr N=5.2267  μ_S=(+3.8072, +2.2681, -1.6986)  μ_L=(+0.0020, +0.0012, -0.0008)  μ=(+3.8092, +2.2693, -1.6994)
  shell 4 (Ni): Tr N=8.2655  μ_S=(-1.3769, -0.8203, +0.6143)  μ_L=(-0.0730, -0.0438, +0.0325)  μ=(-1.4499, -0.8641, +0.6468)
  (the other shells' lines are left out)



Our DFT code, high-frequency dielectric tensor by linear response in HSE06, polymorph F1, and the hybrid's share of exact exchange
  3.283   -0.232   -0.191
 -0.232    3.339   -0.313
 -0.191   -0.313    3.511
3 / trace = 3 / 10.133 = 0.296

On the structure relaxed in r2SCAN+EpsX+D4, polymorph F1 (54 atoms, P1, 21.251 Å³ an atom). The gaps are between the points of a coarse k-mesh, and so are upper limits
method and order                E (eV)         gap (eV)  net moment (μB)  moments (μB)
r2SCAN+EpsX+D4, lowest order    -124518.9313   4.399     8.0              Cl |m| 0.00 to 0.14 Mn +4.52,+4.53,+4.53,+4.53 Ni -1.76,-1.75,-1.76,-1.76 Cu -0.75,-0.74,-0.74,-0.74
r2SCAN+EpsX+D4, parallel spins  -124518.92728  4.393     32.0             Cl |m| 0.00 to 0.14 Mn +4.51,+4.53,+4.53,+4.53 Ni +1.76,+1.75,+1.76,+1.76 Cu +0.75,+0.74,+0.75,+0.74
HSE06+D4, lowest order          -124312.5894   2.362     8.0              Cl |m| 0.00 to 0.17 Mn +4.46,+4.48,+4.48,+4.48 Ni -1.69,-1.68,-1.68,-1.68 Cu -0.67,-0.67,-0.67,-0.66

The lowest order's own cell after that relaxation, and its moments over 0.3 μB, polymorph F1
a =   8.4278   0.0218   0.0203  (Å; length 8.428)
b =   1.6069   8.3450   0.0168  (Å; length 8.498)
c =   3.2048   3.4196  16.3382  (Å; length 16.997)
element  fractional position   moment (μB)
Mn       0.8373 0.4772 0.0849  +4.51
Mn       0.8421 0.8278 0.9138  +4.53
Mn       0.5087 0.1596 0.9146  +4.53
Mn       0.1780 0.4930 0.9141  +4.53
Ni       0.4960 0.1861 0.4215  -1.76
Ni       0.1637 0.5123 0.4148  -1.75
Ni       0.8364 0.5124 0.5791  -1.75
Ni       0.1659 0.1819 0.5808  -1.76
Cu       0.8306 0.8449 0.4177  -0.75
Cu       0.8349 0.1543 0.2540  -0.74
Cu       0.5019 0.4947 0.2525  -0.74
Cu       0.1708 0.8190 0.2491  -0.74

Starting structure, polymorph F3 (state S1180), as r²SCAN+rVV10 relaxed it
atoms  volume (Å³ an atom)
54     20.899

Our DFT code, linear response in r²SCAN+U, polymorph F3, in a first state, with U in = Cu 4.0 eV, Mn 4.0 eV, Ni 4.0 eV, cell repeated 1×1×1
Crystal: 54 atoms, lattice volume = 1128.562 Å³
Mn (atom 36 and its equivalents): n₀ = 5.2142, χ₀ = -0.0481 eV⁻¹, χ = -0.0426 eV⁻¹, U = 2.702 eV
Mn (atom 37 and its equivalents): n₀ = 5.2114, χ₀ = -0.0473 eV⁻¹, χ = -0.0420 eV⁻¹, U = 2.689 eV
Mn (atom 38 and its equivalents): n₀ = 5.2095, χ₀ = -0.0472 eV⁻¹, χ = -0.0419 eV⁻¹, U = 2.663 eV
Mn (atom 39 and its equivalents): n₀ = 5.2118, χ₀ = -0.0474 eV⁻¹, χ = -0.0420 eV⁻¹, U = 2.693 eV
Ni (atom 40 and its equivalents): n₀ = 8.2844, χ₀ = -0.0907 eV⁻¹, χ = -0.0656 eV⁻¹, U = 4.206 eV
Ni (atom 41 and its equivalents): n₀ = 8.2841, χ₀ = -0.0906 eV⁻¹, χ = -0.0656 eV⁻¹, U = 4.205 eV
Ni (atom 42 and its equivalents): n₀ = 8.2845, χ₀ = -0.0904 eV⁻¹, χ = -0.0655 eV⁻¹, U = 4.205 eV
Ni (atom 43 and its equivalents): n₀ = 8.2860, χ₀ = -0.0909 eV⁻¹, χ = -0.0657 eV⁻¹, U = 4.212 eV
Cu (atom 44 and its equivalents): n₀ = 9.4107, χ₀ = -0.1190 eV⁻¹, χ = -0.0864 eV⁻¹, U = 3.166 eV
Cu (atom 45 and its equivalents): n₀ = 9.4097, χ₀ = -0.1191 eV⁻¹, χ = -0.0864 eV⁻¹, U = 3.182 eV
Cu (atom 46 and its equivalents): n₀ = 9.4100, χ₀ = -0.1212 eV⁻¹, χ = -0.0873 eV⁻¹, U = 3.200 eV
Cu (atom 47 and its equivalents): n₀ = 9.4113, χ₀ = -0.1194 eV⁻¹, χ = -0.0865 eV⁻¹, U = 3.189 eV

Our DFT code, linear response in r²SCAN+U, polymorph F3, in the lowest state of the search below, with U in = Cu 3.18 eV, Mn 2.69 eV, Ni 4.21 eV, cell repeated 1×1×1
Crystal: 54 atoms, lattice volume = 1128.562 Å³
Mn (atom 36 and its equivalents): n₀ = 5.2397, χ₀ = -0.0565 eV⁻¹, χ = -0.0487 eV⁻¹, U = 2.864 eV
Mn (atom 37 and its equivalents): n₀ = 5.2365, χ₀ = -0.0555 eV⁻¹, χ = -0.0479 eV⁻¹, U = 2.851 eV
Mn (atom 38 and its equivalents): n₀ = 5.2347, χ₀ = -0.0555 eV⁻¹, χ = -0.0480 eV⁻¹, U = 2.828 eV
Mn (atom 39 and its equivalents): n₀ = 5.2369, χ₀ = -0.0556 eV⁻¹, χ = -0.0480 eV⁻¹, U = 2.855 eV
Ni (atom 40 and its equivalents): n₀ = 8.2787, χ₀ = -0.0883 eV⁻¹, χ = -0.0644 eV⁻¹, U = 4.197 eV
Ni (atom 41 and its equivalents): n₀ = 8.2784, χ₀ = -0.0883 eV⁻¹, χ = -0.0644 eV⁻¹, U = 4.195 eV
Ni (atom 42 and its equivalents): n₀ = 8.2788, χ₀ = -0.0881 eV⁻¹, χ = -0.0643 eV⁻¹, U = 4.196 eV
Ni (atom 43 and its equivalents): n₀ = 8.2803, χ₀ = -0.0886 eV⁻¹, χ = -0.0646 eV⁻¹, U = 4.203 eV
Cu (atom 44 and its equivalents): n₀ = 9.4146, χ₀ = -0.1199 eV⁻¹, χ = -0.0870 eV⁻¹, U = 3.150 eV
Cu (atom 45 and its equivalents): n₀ = 9.4137, χ₀ = -0.1200 eV⁻¹, χ = -0.0870 eV⁻¹, U = 3.166 eV
Cu (atom 46 and its equivalents): n₀ = 9.4139, χ₀ = -0.1222 eV⁻¹, χ = -0.0880 eV⁻¹, U = 3.186 eV
Cu (atom 47 and its equivalents): n₀ = 9.4151, χ₀ = -0.1203 eV⁻¹, χ = -0.0871 eV⁻¹, U = 3.172 eV

U by element, polymorph F3. The U used comes from the state before the last search, as the mean over that element's sites, and the last column is how far it moves when recalculated in that search's lowest state
element  U used (eV)  from             change (eV)
Cu       3.18         linear response  -0.01
Mn       2.69         linear response  0.16
Ni       4.21         linear response  -0.01

Occupation-matrix control in r²SCAN+U, polymorph F3, Mn with 5 electrons: 5 of 5 starts converged (the shell has 1 high-spin filling), and the lowest 5 are listed
start                        above lowest (eV an ion)  gap (eV)  moments (μB)
↑ z2 xz yz x2-y2 xy, ↓ none  0.0000                    1.08      Cl |m| 0.01 to 0.18 Mn |m| 4.46 to 4.49 Ni |m| 1.72 to 1.72 Cu |m| 0.60 to 0.60
↑ xz yz x2-y2 xy, ↓ yz       1.9505                    0.72      Cl |m| 0.01 to 0.17 Mn |m| 2.74 to 2.74 Ni |m| 1.72 to 1.72 Cu |m| 0.59 to 0.60
↑ xz yz xy, ↓ xz yz          2.3266                    1.14      Cl |m| 0.00 to 0.17 Mn |m| 0.92 to 0.93 Ni |m| 1.72 to 1.72 Cu |m| 0.60 to 0.60
↑ xz yz x2-y2 xy, ↓ xz       2.3379                    0.27      Cl |m| 0.01 to 0.17 Mn |m| 2.79 to 2.81 Ni |m| 1.71 to 1.72 Cu |m| 0.60 to 0.60
↑ xz yz xy, ↓ yz xy          3.4015                    0.81      Cl |m| 0.00 to 0.17 Mn |m| 0.94 to 0.96 Ni |m| 1.72 to 1.72 Cu |m| 0.59 to 0.60

Occupation-matrix control in r²SCAN+U, polymorph F3, Ni with 8 electrons: 12 of 12 starts converged (the shell has 10 high-spin fillings), and the lowest 10 are listed
start                               above lowest (eV an ion)  gap (eV)  moments (μB)
↑ z2 xz yz x2-y2 xy, ↓ xz yz xy     0.0000                    1.08      Cl |m| 0.01 to 0.18 Mn |m| 4.46 to 4.49 Ni |m| 1.72 to 1.72 Cu |m| 0.60 to 0.60
↑ z2 xz yz x2-y2 xy, ↓ z2 xz yz     0.0000                    1.08      Cl |m| 0.01 to 0.18 Mn |m| 4.46 to 4.49 Ni |m| 1.72 to 1.72 Cu |m| 0.60 to 0.60
↑ z2 xz yz x2-y2 xy, ↓ z2 xz xy     0.7938                    1.09      Cl |m| 0.01 to 0.18 Mn |m| 4.45 to 4.49 Ni |m| 1.78 to 1.79 Cu |m| 0.60 to 0.60
↑ z2 xz yz x2-y2 xy, ↓ xz x2-y2 xy  0.7938                    1.09      Cl |m| 0.01 to 0.18 Mn |m| 4.45 to 4.49 Ni |m| 1.78 to 1.79 Cu |m| 0.60 to 0.60
↑ z2 xz yz x2-y2 xy, ↓ yz x2-y2 xy  0.8042                    1.05      Cl |m| 0.01 to 0.18 Mn |m| 4.46 to 4.49 Ni |m| 1.79 to 1.79 Cu |m| 0.60 to 0.60
↑ z2 xz yz x2-y2 xy, ↓ z2 yz xy     0.8043                    1.05      Cl |m| 0.01 to 0.18 Mn |m| 4.46 to 4.49 Ni |m| 1.79 to 1.79 Cu |m| 0.60 to 0.60
↑ z2 xz yz x2-y2 xy, ↓ xz yz x2-y2  0.8093                    1.09      Cl |m| 0.01 to 0.18 Mn |m| 4.45 to 4.49 Ni |m| 1.78 to 1.80 Cu |m| 0.60 to 0.60
↑ z2 xz yz xy, ↓ z2 xz yz xy        0.8755                    1.10      Cl |m| 0.00 to 0.17 Mn |m| 4.46 to 4.49 Ni |m| 0.00 to 0.04 Cu |m| 0.60 to 0.60
↑ xz yz x2-y2 xy, ↓ xz yz x2-y2 xy  0.8760                    1.09      Cl |m| 0.00 to 0.17 Mn |m| 4.46 to 4.49 Ni |m| 0.00 to 0.02 Cu |m| 0.60 to 0.60
↑ z2 xz yz x2-y2 xy, ↓ z2 x2-y2 xy  2.2628                    1.09      Cl |m| 0.01 to 0.18 Mn |m| 4.46 to 4.49 Ni |m| 1.87 to 1.88 Cu |m| 0.60 to 0.60

Occupation-matrix control in r²SCAN+U, polymorph F3, Cu with 9 electrons: 5 of 5 starts converged, and the lowest 5 end within 1 meV an ion of each other
above lowest (eV an ion)  gap (eV)  moments (μB)
0.0000                    1.08      Cl |m| 0.01 to 0.18 Mn |m| 4.45 to 4.49 Ni |m| 1.72 to 1.72 Cu |m| 0.60 to 0.60

U-ramping in r²SCAN+U, polymorph F3
share of U  E (eV)         gap (eV)
0           -124547.22732  0.409
0.1         -124546.57305  0.492
0.2         -124545.93149  0.569
0.4         -124544.68564  0.716
0.6         -124543.48853  0.848
0.8         -124542.3392   0.969
1           -124541.23673  1.078

The routes to the ground state at that U, polymorph F3. Each is named for its start, which the run is free to leave. The fillings tried have the nominal charge's count of electrons, or one within an electron of it. Where none of them beat the state that the search began with, an element's lowest filling is that state's
route                          E (eV)         gap (eV)  moments (μB)
lowest of all                  -124541.24411  1.142     Cl |m| 0.00 to 0.17 Mn -4.45,-4.48,+4.49,-4.48 Ni +1.72,+1.72,+1.72,+1.71 Cu +0.60,+0.60,+0.60,+0.60
each element's lowest filling  -124541.23673  1.078     Cl |m| 0.01 to 0.18 Mn +4.46,+4.48,+4.49,+4.48 Ni +1.72,+1.72,+1.72,+1.72 Cu +0.60,+0.60,+0.60,+0.60
Our code's search              -124541.24411  1.142     Cl |m| 0.00 to 0.17 Mn -4.45,-4.48,+4.49,-4.48 Ni +1.72,+1.72,+1.72,+1.71 Cu +0.60,+0.60,+0.60,+0.60
U-ramping                      -124541.23673  1.078     Cl |m| 0.01 to 0.18 Mn +4.46,+4.48,+4.49,+4.48 Ni +1.72,+1.72,+1.72,+1.72 Cu +0.60,+0.60,+0.60,+0.60

Unlike fillings after relaxation of the cell and atoms in r²SCAN+U+D4, polymorph F3. The spin orders are calculated on filling 1
state      atoms  volume (Å³ an atom)  space group  E (eV)         gap (eV)  moments (μB)
filling 1  54     21.49                P1           -124546.61785  1.14      Cl |m| 0.01 to 0.18 Mn +4.48,+4.50,+4.51,+4.50 Ni +1.73,+1.73,+1.73,+1.73 Cu +0.60,+0.60,+0.60,+0.60
filling 2  54     21.432               P1           -124543.08487  1.157     Cl |m| 0.00 to 0.18 Mn +4.48,+4.50,+4.51,+4.50 Ni +0.00,+0.01,+0.00,+0.05 Cu +0.60,+0.60,+0.60,+0.60

The same in HSE06+D4, polymorph F3
state      E (eV)         gap (eV)  moments (μB)
filling 1  -124312.41668  2.254     Cl |m| 0.00 to 0.15 Mn +4.47,+4.48,+4.49,+4.48 Ni +1.70,+1.70,+1.70,+1.69 Cu +0.67,+0.67,+0.67,+0.67
filling 2  -124309.71028  2.277     Cl |m| 0.00 to 0.15 Mn +4.47,+4.48,+4.49,+4.48 Ni +0.00,+0.00,+0.01,+0.01 Cu +0.67,+0.67,+0.67,+0.67

The primitive cell to which the supercells and wavevectors below refer, and its spins, polymorph F3
a =  10.5308   0.0024  -0.0035  (Å; length 10.531)
b =  -5.2511   9.4166   0.0188  (Å; length 10.782)
c =  -3.5169  -3.8175  11.6950  (Å; length 12.795)
element  fractional position   moment (μB)
Mn       0.1915 0.8892 0.7476  +4.48
Mn       0.1363 0.7760 0.2483  +4.50
Mn       0.5273 0.2230 0.7478  +4.51
Mn       0.8037 0.1097 0.2507  +4.50
Ni       0.8017 0.7741 0.2496  +1.73
Ni       0.4703 0.1114 0.2490  +1.73
Ni       0.1380 0.4423 0.2488  +1.73
Ni       0.5305 0.8898 0.7477  +1.73
Cu       0.8475 0.8752 0.7408  +0.60
Cu       0.1856 0.2231 0.7483  +0.60
Cu       0.2046 0.5714 0.7583  +0.60
Cu       0.8663 0.2204 0.7478  +0.60

Collinear spin orders in r²SCAN+U, polymorph F3: the lowest 14 of 36, each against parallel spins in its own supercell (rows of the matrix on the primitive cell)
supercell    spins                     above parallel (meV a primitive cell)  gap (eV)
100/010/001  uuduuuuddddd              -8.904                                 1.19
100/010/001  ududddduuuuu              -8.286                                 1.15
100/010/001  udduuuuddddd              -5.197                                 1.19
100/010/001  uudduuuddddd              -4.955                                 1.19
100/010/001  uduuddduuuuu              -4.264                                 1.15
100/010/001  udduuddddddd              -1.920                                 1.19
100/010/001  uuuudddddddd              0.256                                  1.17
100/010/001  uduudduuuudu              2.001                                  1.15
100/010/001  uuuuuudddudu              3.130                                  1.17
100/010/001  uuuddduddudu              3.488                                  1.18
100/010/001  uudddudddudu              6.543                                  1.19
100/010/001  udduddddudud              6.970                                  1.18
100/020/001  dduuduuuududuudduudddudd  7.234                                  1.18
100/010/001  ududdududuuu              7.727                                  1.18

The order that is called the lowest from here on, polymorph F3
uuduuuuddddd in 100/010/001

Heisenberg fit, E = −Σ J s·s′ over pairs of unit spins within 7.0 Å, polymorph F3: 36 orders, rms energy 15.082 meV, rms miss of an order that is left out 1.964 meV
pair   distance (Å)  pairs a cell  J (meV)         error (meV)
Cu–Cu  3.35–3.35     1             7.375           0.328
Cu–Cu  3.62–3.68     4             0.278           0.099
Cu–Cu  6.00–6.05     2             0.087           0.207
Cu–Cu  6.49–6.49     1             not determined
Cu–Mn  3.51–3.63     5             -0.022          0.109
Cu–Mn  6.03–6.22     10            0.024           0.050
Cu–Mn  6.30–6.41     2             0.189           0.212
Cu–Mn  6.73–6.92     5             -0.617          0.086
Cu–Mn  6.93–6.98     3             0.535           0.135
Cu–Ni  3.44–3.60     3             2.278           0.121
Cu–Ni  5.87–6.03     2             0.388           0.243
Cu–Ni  6.09–6.28     5             -0.032          0.133
Cu–Ni  6.29–6.29     1             0.171           0.284
Cu–Ni  6.73–6.92     7             -0.175          0.072
Cu–Ni  6.97–6.97     1             not determined
Mn–Mn  3.61–3.61     1             -0.211          0.320
Mn–Mn  6.12–6.29     5             -0.238          0.090
Mn–Mn  6.80–6.95     4             0.331           0.116
Mn–Ni  3.51–3.61     8             0.197           0.059
Mn–Ni  5.87–5.89     2             0.058           0.161
Mn–Ni  6.14–6.17     3             -0.214          0.136
Mn–Ni  6.80–6.96     4             -0.122          0.124
Ni–Ni  6.09–6.28     8             0.198           0.075
Ni–Ni  6.30–6.30     2             -0.135          0.249
Ni–Ni  6.81–6.95     3             -0.207          0.125

Our DFT code, HSE06, polymorph F3, the lowest order, run in supercell 100/010/001
Crystal: 54 atoms, lattice volume = 1160.453 Å³
Magnetization: 10.0000 μB (271.0000 up, 261.0000 down)
Absolute magnetization: 32.5487 μB (∫|ρ↑−ρ↓|, with the PAW one-centre terms)
E sigma→0 (E₀):  -124300.444665 eV

Our DFT code, HSE06, polymorph F3, a rival (ududddduuuuu in 100/010/001), run in supercell 100/010/001
Crystal: 54 atoms, lattice volume = 1160.453 Å³
Magnetization: 0.0000 μB (266.0000 up, 266.0000 down)
Absolute magnetization: 32.7945 μB (∫|ρ↑−ρ↓|, with the PAW one-centre terms)
E sigma→0 (E₀):  -124300.441933 eV

That rival above the lowest order, polymorph F3. It is the closest among the orders that fit one supercell with the lowest, kept their moments before the hybrid and differ from it in the fitted pairs' alignments. The hybrid's difference is rounded to a hundredth of a meV
functional  meV a primitive cell
r²SCAN+U    0.618
HSE06       2.730

Classical Monte Carlo on the fitted couplings, without anisotropy, polymorph F3. Those that aren't determined keep the damped fit's own values. The order parameter m is the root of the spins' share in their strongest wavevector, and the other columns are the largest cell's. χ is from the net moment's mean square with nothing subtracted, so in a cell with a net moment it grows with the cell
T (K)  m, 384 spins  m, 1728 spins  m, 4608 spins  C (k_B a spin)  χ (μB/T a spin)  net moment / saturation  wavevector
1.39   0.676         0.884          0.790          1.19            0.262            0.008                    0 0.25 0.167
1.84   0.640         0.856          0.751          1.09            0.271            0.009                    0 0.25 0.167
2.28   0.615         0.818          0.745          1.18            0.269            0.010                    0 0.25 0.167
3.02   0.563         0.733          0.679          1.11            0.256            0.011                    0 0.25 0.167
4.01   0.475         0.625          0.546          1.38            0.258            0.013                    0 0.25 0.167
5      0.387         0.359          0.221          1.15            0.251            0.014                    0 0.25 0.167
6.58   0.325         0.190          0.128          0.92            0.227            0.015                    0 0.25 0.167
8.74   0.311         0.164          0.107          0.65            0.165            0.015                    0.125 0.75 0.667
10.8   0.302         0.157          0.100          0.50            0.149            0.016                    0 0.125 0.5
